# Inelastic neutron scattering: Ga2Sb5F21, polymorph S5

The nominal charges in Ga2Sb5F21 are Ga +3, Sb +3 and F -1.

Inelastic neutron scattering of polymorph S5: peaks of a powder's coherent one-phonon spectrum at 20 K, from the learned potential's phonons, averaged over Q from 2 to 10 1/Å
A peak is a bin, 1.08 meV wide, that stands over three combined standard errors above the dip between it and any higher one. The search starts after the first bin that lies wholly above 0.1 THz, and at most the ten highest are listed.
| Energy (meV) | THz | S (fm² per meV and atom) | Standard error of S over ten batches of directions |
| --- | --- | --- | --- |
| 3.8 | 0.91 | 0.2026 | ±0.0056 |
| 8.1 | 1.95 | 0.1836 | ±0.0028 |
| 13.5 | 3.25 | 0.1160 | ±0.0019 |
| 15.6 | 3.77 | 0.1255 | ±0.0016 |
| 18.8 | 4.55 | 0.0986 | ±0.0013 |
| 22.1 | 5.33 | 0.0805 | ±0.0016 |
| 25.3 | 6.11 | 0.0686 | ±0.0016 |
| 28.5 | 6.90 | 0.0738 | ±0.0011 |
| 31.7 | 7.68 | 0.0768 | ±0.0014 |
| 40.4 | 9.76 | 0.0344 | ±0.0007 |

Limits and warnings
The bars cover the sampling alone. Incoherent scattering, absorption, scattering by several phonons and the modes' widths are left out, as is which Q and E an instrument can reach.
With the force constants interpolated between the supercell's own wave vectors, S5 has imaginary modes down to 0.47i THz, which are left out of any sum that meets them. At q = (0, −1/6, 0) in the conventional cell's reciprocal axes, interpolation gives 0.47i THz, and a supercell that holds that wave vector gives 0.30 THz. So that mode is an artefact of the interpolation. False softness tends to overstate the atoms' thermal motion, and makes other values that hang on the lowest modes less sure.
In S5 43% of the rms force at 600 K isn't harmonic, so its values at that temperature and above are rough.
No separate long-range electric term is added to the phonons, so the splitting of longitudinal from transverse optical modes is missing at Γ and rough near it.

Wall time and hardware
The phonons, the pair distributions and the neutron spectra together, in the learned potential, for S5 (28 atoms in the cell): 43 s on one H100 and 20 CPU cores, both shared with up to five other calculations.
